# Valence photoemission: PoPtO3, polymorph S1 (part 1 of 2)

The nominal charges in PoPtO3 are Po +2, Pt +4 and O -2.

An X-ray ejects a valence electron from close to a nucleus, where its orbital is much as in the free atom. So the spectrum is the density of filled states, with each element's s, p, d and f parts weighted by that atomic shell's cross-section: I(E) = Σ (σ/s) × D(E), with s the share that is explained below. The weights fall at different rates as the photons harden, so two photon energies tell the orbitals apart.

The states are from r²SCAN, at a cutoff of 500 eV, on the structure that r²SCAN+rVV10 relaxed, and are repeated in LAK, a meta-GGA of another design, for an error bar. Their energies are Kohn–Sham levels, which put localised bands at too small a binding energy. Spin–orbit splitting, satellites, lifetimes and the angle of emission are left out. Spectra are broadened to 0.6 eV at half height.

A cross-section is for a whole electron, while D(E) counts only the part of each state that lies inside the atoms' spheres. So each cross-section is divided by the share of the free atom's orbital that lies inside the same sphere. That is rough where the share is small, as for a cation's empty outer shells.

Nothing bound by more than 34 eV is shown.

Polymorph S1 has the space group Pnma and 20 atoms in its cell. Taken as metals: Pt3O4, Pt.

For reference, PoO2, Pt3O4 and Pt are relaxed in the same way and put through the same calculation. They made up the lowest mixture of competing phases at 0 K in the learned potential of the structure search. DFT may favour another mixture, so a sample that split could hold other phases, with other spectra.

The cross-sections are calculated for free atoms in their ground configurations, in the Hartree–Fock–Slater model, without relativity. For each electron of a shell l they are σ = (4π²αω/3)[l R(l − 1)² + (l + 1) R(l + 1)²]/(2l + 1), with R the radial dipole integral to the continuum. Each orbital is given the cross-section of the element's outermost shell of that kind. Where the filled s or p shell beneath is in the valence too, states within 6 eV of that deep band's peak are given the deep shell's cross-section instead. A d or f part with no such shell in the valence is mostly the neighbours' tails, and gets no weight.

| Shell | Level in the free atom (eV) | Barns per electron at 1.5 keV | Barns per electron at 6 keV | Radius set for the sphere (Å) | Share inside it |
| --- | --- | --- | --- | --- | --- |
| O 2s | -29.2 | 934 | 18.3 | 0.85 | 0.85 |
| O 2p | -14.2 | 63.5 | 0.31 | 0.85 | 0.778 |
| Pt 6s | -6.4 | 265 | 20.5 | 1.36 | 0.286 |
| Pt 6p | -3.3 | 84.2 | 5.91 | 1.36 | 0.0683 |
| Pt 5d | -11.4 | 2360 | 83.9 | 1.36 | 0.923 |
| Po 6s | -16.3 | 754 | 58.8 | 1.4 | 0.744 |
| Po 6p | -8.2 | 527 | 38.9 | 1.4 | 0.525 |
| Po 5d | -44.8 | 4730 | 197 | 1.4 | 0.996 |

## PoPtO3, polymorph S1

In r²SCAN, on a 6×5×3 mesh, the highest filled level is at 5.1765 eV. The settings and the last cycles are below, and then, as a sample of VASP's projections, those of the highest filled band at the first k-point. The atoms are 12 O, 4 Pt, 4 Po, in that order.

```
ENCUT = 500
ISMEAR = 0
SIGMA = 0.03
METAGGA = R2SCAN
LORBIT = 1
RWIGS = 0.85 1.36 1.4

       N       E                     dE             d eps       ncg     rms          rms(c)
DAV:   5    -0.531560821449E+03   -0.17186E-03   -0.76135E-04 12392   0.209E-01    0.255E-01
DAV:   6    -0.531560840200E+03   -0.18750E-04   -0.14578E-04  9920   0.868E-02
   1 F= -.53156084E+03 E0= -.53156084E+03  d E =-.167311-130

band   108 # energy    5.17652902 # occ.  2.00000000
ion      s     py     pz     px    dxy    dyz    dz2    dxz  x2-y2  fy3x2   fxyz   fyz2    fz3   fxz2   fzx2    fx3    tot
    1  0.000  0.000  0.007  0.002  0.000  0.000  0.000  0.000  0.000  0.000  0.000  0.000  0.000  0.000  0.000  0.000  0.010
    2  0.000  0.000  0.007  0.002  0.000  0.000  0.000  0.000  0.000  0.000  0.000  0.000  0.000  0.000  0.000  0.000  0.010
    3  0.000  0.000  0.007  0.002  0.000  0.000  0.000  0.000  0.000  0.000  0.000  0.000  0.000  0.000  0.000  0.000  0.010
    4  0.000  0.000  0.007  0.002  0.000  0.000  0.000  0.000  0.000  0.000  0.000  0.000  0.000  0.000  0.000  0.000  0.010
    5  0.000  0.011  0.012  0.008  0.000  0.000  0.000  0.000  0.000  0.000  0.000  0.000  0.000  0.000  0.000  0.000  0.031
    6  0.000  0.011  0.012  0.008  0.000  0.000  0.000  0.000  0.000  0.000  0.000  0.000  0.000  0.000  0.000  0.000  0.031
    7  0.000  0.011  0.012  0.008  0.000  0.000  0.000  0.000  0.000  0.000  0.000  0.000  0.000  0.000  0.000  0.000  0.031
    8  0.000  0.011  0.012  0.008  0.000  0.000  0.000  0.000  0.000  0.000  0.000  0.000  0.000  0.000  0.000  0.000  0.031
    9  0.000  0.011  0.012  0.008  0.000  0.000  0.000  0.000  0.000  0.000  0.000  0.000  0.000  0.000  0.000  0.000  0.031
   10  0.000  0.011  0.012  0.008  0.000  0.000  0.000  0.000  0.000  0.000  0.000  0.000  0.000  0.000  0.000  0.000  0.031
   11  0.000  0.011  0.012  0.008  0.000  0.000  0.000  0.000  0.000  0.000  0.000  0.000  0.000  0.000  0.000  0.000  0.031
   12  0.000  0.011  0.012  0.008  0.000  0.000  0.000  0.000  0.000  0.000  0.000  0.000  0.000  0.000  0.000  0.000  0.031
   13  0.005  0.000  0.000  0.000  0.052  0.000  0.032  0.023  0.002  0.000  0.000  0.000  0.000  0.000  0.000  0.000  0.114
   14  0.005  0.000  0.000  0.000  0.052  0.000  0.033  0.023  0.003  0.000  0.000  0.000  0.000  0.000  0.000  0.000  0.114
   15  0.005  0.000  0.000  0.000  0.052  0.000  0.032  0.023  0.002  0.000  0.000  0.000  0.000  0.000  0.000  0.000  0.114
   16  0.005  0.000  0.000  0.000  0.052  0.000  0.033  0.023  0.003  0.000  0.000  0.000  0.000  0.000  0.000  0.000  0.114
   17  0.014  0.000  0.012  0.006  0.000  0.000  0.000  0.000  0.000  0.000  0.000  0.000  0.000  0.000  0.000  0.000  0.033
   18  0.014  0.000  0.012  0.006  0.000  0.000  0.000  0.000  0.000  0.000  0.000  0.000  0.000  0.000  0.000  0.000  0.033
   19  0.014  0.000  0.012  0.006  0.000  0.000  0.000  0.000  0.000  0.000  0.000  0.000  0.000  0.000  0.000  0.000  0.033
   20  0.014  0.000  0.012  0.006  0.000  0.000  0.000  0.000  0.000  0.000  0.000  0.000  0.000  0.000  0.000  0.000  0.033
tot    0.076  0.092  0.172  0.093  0.207  0.000  0.131  0.093  0.011  0.000  0.000  0.000  0.001  0.000  0.001  0.000  0.877
```

In LAK, on a 6×5×3 mesh, the highest filled level is at 5.4008 eV. The settings and the last cycles are below, and then, as a sample of VASP's projections, those of the highest filled band at the first k-point. The atoms are 12 O, 4 Pt, 4 Po, in that order.

```
ENCUT = 500
ISMEAR = 0
SIGMA = 0.03
METAGGA = LAK
LORBIT = 1
RWIGS = 0.85 1.36 1.4

       N       E                     dE             d eps       ncg     rms          rms(c)
DAV:   7     0.358161487731E+03   -0.19650E-03   -0.26293E-04  9400   0.114E-01    0.677E-02
DAV:   8     0.358161476106E+03   -0.11625E-04   -0.29763E-05  5152   0.752E-02
   1 F= 0.35816148E+03 E0= 0.35816148E+03  d E =-.200166E-35

band   108 # energy    5.40076643 # occ.  2.00000000
ion      s     py     pz     px    dxy    dyz    dz2    dxz  x2-y2  fy3x2   fxyz   fyz2    fz3   fxz2   fzx2    fx3    tot
    1  0.000  0.000  0.007  0.002  0.000  0.000  0.000  0.000  0.000  0.000  0.000  0.000  0.000  0.000  0.000  0.000  0.010
    2  0.000  0.000  0.007  0.002  0.000  0.000  0.000  0.000  0.000  0.000  0.000  0.000  0.000  0.000  0.000  0.000  0.010
    3  0.000  0.000  0.007  0.002  0.000  0.000  0.000  0.000  0.000  0.000  0.000  0.000  0.000  0.000  0.000  0.000  0.010
    4  0.000  0.000  0.007  0.002  0.000  0.000  0.000  0.000  0.000  0.000  0.000  0.000  0.000  0.000  0.000  0.000  0.010
    5  0.000  0.012  0.012  0.008  0.000  0.000  0.000  0.000  0.000  0.000  0.000  0.000  0.000  0.000  0.000  0.000  0.031
    6  0.000  0.012  0.012  0.008  0.000  0.000  0.000  0.000  0.000  0.000  0.000  0.000  0.000  0.000  0.000  0.000  0.031
    7  0.000  0.012  0.012  0.008  0.000  0.000  0.000  0.000  0.000  0.000  0.000  0.000  0.000  0.000  0.000  0.000  0.031
    8  0.000  0.012  0.012  0.008  0.000  0.000  0.000  0.000  0.000  0.000  0.000  0.000  0.000  0.000  0.000  0.000  0.031
    9  0.000  0.012  0.012  0.008  0.000  0.000  0.000  0.000  0.000  0.000  0.000  0.000  0.000  0.000  0.000  0.000  0.031
   10  0.000  0.012  0.012  0.008  0.000  0.000  0.000  0.000  0.000  0.000  0.000  0.000  0.000  0.000  0.000  0.000  0.031
   11  0.000  0.012  0.012  0.008  0.000  0.000  0.000  0.000  0.000  0.000  0.000  0.000  0.000  0.000  0.000  0.000  0.031
   12  0.000  0.012  0.012  0.008  0.000  0.000  0.000  0.000  0.000  0.000  0.000  0.000  0.000  0.000  0.000  0.000  0.031
   13  0.005  0.000  0.000  0.000  0.052  0.000  0.033  0.022  0.003  0.000  0.000  0.000  0.000  0.000  0.000  0.000  0.115
   14  0.005  0.000  0.000  0.000  0.052  0.000  0.033  0.022  0.003  0.000  0.000  0.000  0.000  0.000  0.000  0.000  0.115
   15  0.005  0.000  0.000  0.000  0.052  0.000  0.033  0.022  0.003  0.000  0.000  0.000  0.000  0.000  0.000  0.000  0.115
   16  0.005  0.000  0.000  0.000  0.052  0.000  0.033  0.022  0.003  0.000  0.000  0.000  0.000  0.000  0.000  0.000  0.115
   17  0.014  0.000  0.011  0.006  0.000  0.000  0.000  0.000  0.000  0.000  0.000  0.000  0.000  0.000  0.000  0.000  0.032
   18  0.014  0.000  0.011  0.006  0.000  0.000  0.000  0.000  0.000  0.000  0.000  0.000  0.000  0.000  0.000  0.000  0.032
   19  0.014  0.000  0.011  0.006  0.000  0.000  0.000  0.000  0.000  0.000  0.000  0.000  0.000  0.000  0.000  0.000  0.032
   20  0.014  0.000  0.011  0.006  0.000  0.000  0.000  0.000  0.000  0.000  0.000  0.000  0.000  0.000  0.000  0.000  0.032
tot    0.077  0.093  0.166  0.094  0.209  0.000  0.134  0.091  0.011  0.000  0.000  0.000  0.001  0.000  0.001  0.000  0.877
```

The filled states of r²SCAN, per eV and atom, summed from VASP's projections with a Gaussian of standard deviation 0.15 eV, and the two spectra in barns per eV and atom, are below. Rows with next to no filled states are left out.

| Binding energy (eV) | O s | O p | Pt s | Pt p | Pt d | Pt f | Po s | Po p | Po d | Po f | At 1.5 keV | At 6 keV |
| --- | --- | --- | --- | --- | --- | --- | --- | --- | --- | --- | --- | --- |
| -0.2 | 0.000 | 0.000 | 0.000 | 0.000 | 0.001 | 0.000 | 0.000 | 0.000 | 0.000 | 0.000 | 12.1 | 0.455 |
| 0.0 | 0.000 | 0.002 | 0.000 | 0.000 | 0.003 | 0.000 | 0.000 | 0.000 | 0.000 | 0.000 | 72.8 | 2.69 |
| 0.2 | 0.000 | 0.016 | 0.001 | 0.000 | 0.033 | 0.000 | 0.001 | 0.002 | 0.000 | 0.000 | 295 | 10.8 |
| 0.4 | 0.001 | 0.103 | 0.009 | 0.000 | 0.236 | 0.000 | 0.004 | 0.010 | 0.001 | 0.001 | 760 | 27.8 |
| 0.6 | 0.003 | 0.254 | 0.020 | 0.001 | 0.582 | 0.001 | 0.008 | 0.021 | 0.003 | 0.003 | 1280 | 46.4 |
| 0.8 | 0.004 | 0.285 | 0.016 | 0.003 | 0.633 | 0.002 | 0.007 | 0.020 | 0.003 | 0.004 | 1510 | 54.8 |
| 1.0 | 0.004 | 0.241 | 0.011 | 0.004 | 0.552 | 0.003 | 0.007 | 0.018 | 0.003 | 0.003 | 1410 | 51.2 |
| 1.2 | 0.004 | 0.171 | 0.009 | 0.003 | 0.407 | 0.002 | 0.009 | 0.017 | 0.003 | 0.002 | 1150 | 42.1 |
| 1.4 | 0.003 | 0.119 | 0.008 | 0.003 | 0.307 | 0.002 | 0.009 | 0.019 | 0.003 | 0.001 | 911 | 33.6 |
| 1.6 | 0.002 | 0.089 | 0.006 | 0.002 | 0.259 | 0.001 | 0.007 | 0.018 | 0.003 | 0.001 | 760 | 28.2 |
| 1.8 | 0.002 | 0.069 | 0.007 | 0.002 | 0.229 | 0.001 | 0.007 | 0.015 | 0.002 | 0.001 | 707 | 26.4 |
| 2.0 | 0.002 | 0.077 | 0.013 | 0.002 | 0.267 | 0.001 | 0.009 | 0.013 | 0.002 | 0.001 | 732 | 27.4 |
| 2.2 | 0.002 | 0.090 | 0.016 | 0.003 | 0.290 | 0.001 | 0.011 | 0.012 | 0.003 | 0.002 | 763 | 28.6 |
| 2.4 | 0.002 | 0.124 | 0.016 | 0.003 | 0.293 | 0.002 | 0.013 | 0.014 | 0.003 | 0.002 | 713 | 26.7 |
| 2.6 | 0.002 | 0.170 | 0.009 | 0.003 | 0.185 | 0.002 | 0.011 | 0.012 | 0.003 | 0.002 | 568 | 21.3 |
| 2.8 | 0.002 | 0.313 | 0.005 | 0.005 | 0.103 | 0.004 | 0.010 | 0.010 | 0.006 | 0.004 | 434 | 16.2 |
| 3.0 | 0.003 | 0.456 | 0.005 | 0.007 | 0.099 | 0.005 | 0.011 | 0.012 | 0.009 | 0.006 | 383 | 14.2 |
| 3.2 | 0.003 | 0.410 | 0.005 | 0.009 | 0.100 | 0.005 | 0.009 | 0.015 | 0.009 | 0.005 | 389 | 14.6 |
| 3.4 | 0.003 | 0.381 | 0.006 | 0.012 | 0.112 | 0.006 | 0.006 | 0.019 | 0.010 | 0.004 | 419 | 15.8 |
| 3.6 | 0.003 | 0.399 | 0.006 | 0.016 | 0.127 | 0.006 | 0.005 | 0.021 | 0.010 | 0.004 | 460 | 17.5 |
| 3.8 | 0.004 | 0.431 | 0.004 | 0.020 | 0.142 | 0.007 | 0.004 | 0.022 | 0.009 | 0.004 | 503 | 19 |
| 4.0 | 0.004 | 0.467 | 0.003 | 0.021 | 0.165 | 0.007 | 0.004 | 0.025 | 0.009 | 0.005 | 530 | 20 |
| 4.2 | 0.004 | 0.414 | 0.002 | 0.018 | 0.168 | 0.006 | 0.004 | 0.023 | 0.007 | 0.005 | 515 | 19.3 |
| 4.4 | 0.003 | 0.313 | 0.002 | 0.014 | 0.134 | 0.004 | 0.002 | 0.018 | 0.005 | 0.004 | 473 | 17.7 |
| 4.6 | 0.004 | 0.309 | 0.002 | 0.014 | 0.132 | 0.004 | 0.002 | 0.021 | 0.006 | 0.004 | 449 | 16.9 |
| 4.8 | 0.006 | 0.301 | 0.003 | 0.013 | 0.132 | 0.004 | 0.003 | 0.024 | 0.006 | 0.003 | 450 | 17.1 |
| 5.0 | 0.007 | 0.322 | 0.004 | 0.014 | 0.141 | 0.004 | 0.004 | 0.029 | 0.007 | 0.003 | 448 | 17.2 |
| 5.2 | 0.007 | 0.291 | 0.004 | 0.012 | 0.122 | 0.003 | 0.004 | 0.032 | 0.006 | 0.003 | 417 | 16.2 |
| 5.4 | 0.007 | 0.242 | 0.005 | 0.011 | 0.096 | 0.003 | 0.004 | 0.033 | 0.005 | 0.002 | 372 | 14.7 |
| 5.6 | 0.008 | 0.223 | 0.006 | 0.009 | 0.089 | 0.002 | 0.005 | 0.033 | 0.004 | 0.002 | 342 | 13.7 |
| 5.8 | 0.008 | 0.216 | 0.008 | 0.007 | 0.087 | 0.002 | 0.005 | 0.033 | 0.005 | 0.002 | 333 | 13.6 |
| 6.0 | 0.008 | 0.239 | 0.014 | 0.008 | 0.091 | 0.002 | 0.005 | 0.039 | 0.005 | 0.002 | 327 | 13.6 |
| 6.2 | 0.007 | 0.218 | 0.021 | 0.006 | 0.070 | 0.002 | 0.004 | 0.037 | 0.004 | 0.002 | 319 | 13.6 |
| 6.4 | 0.007 | 0.255 | 0.026 | 0.007 | 0.075 | 0.002 | 0.004 | 0.049 | 0.004 | 0.003 | 331 | 14.3 |
| 6.6 | 0.007 | 0.257 | 0.023 | 0.008 | 0.084 | 0.002 | 0.004 | 0.055 | 0.004 | 0.002 | 367 | 15.8 |
| 6.8 | 0.006 | 0.287 | 0.020 | 0.006 | 0.116 | 0.002 | 0.004 | 0.064 | 0.004 | 0.002 | 403 | 17.1 |
| 7.0 | 0.005 | 0.277 | 0.015 | 0.005 | 0.120 | 0.001 | 0.003 | 0.064 | 0.004 | 0.002 | 394 | 16.6 |
| 7.2 | 0.003 | 0.190 | 0.008 | 0.003 | 0.086 | 0.001 | 0.002 | 0.047 | 0.003 | 0.001 | 350 | 14.6 |
| 7.4 | 0.002 | 0.160 | 0.006 | 0.003 | 0.077 | 0.001 | 0.004 | 0.044 | 0.002 | 0.001 | 338 | 14.2 |
| 7.6 | 0.003 | 0.228 | 0.010 | 0.004 | 0.114 | 0.001 | 0.006 | 0.064 | 0.003 | 0.001 | 361 | 15.2 |
| 7.8 | 0.003 | 0.229 | 0.013 | 0.004 | 0.111 | 0.001 | 0.004 | 0.061 | 0.003 | 0.001 | 339 | 14.3 |
| 8.0 | 0.002 | 0.149 | 0.013 | 0.002 | 0.065 | 0.000 | 0.001 | 0.037 | 0.002 | 0.001 | 238 | 10.1 |
| 8.2 | 0.001 | 0.048 | 0.005 | 0.000 | 0.020 | 0.000 | 0.000 | 0.011 | 0.001 | 0.000 | 118 | 5.01 |
| 8.4 | 0.000 | 0.005 | 0.001 | 0.000 | 0.002 | 0.000 | 0.000 | 0.001 | 0.000 | 0.000 | 38.9 | 1.66 |
| 11.8 | 0.001 | 0.000 | 0.000 | 0.000 | 0.000 | 0.000 | 0.002 | 0.000 | 0.000 | 0.000 | 8.26 | 0.521 |
| 12.0 | 0.003 | 0.001 | 0.000 | 0.000 | 0.000 | 0.000 | 0.011 | 0.000 | 0.000 | 0.000 | 23.7 | 1.49 |
| 12.2 | 0.009 | 0.004 | 0.000 | 0.000 | 0.001 | 0.000 | 0.033 | 0.000 | 0.000 | 0.000 | 48.3 | 3.05 |
| 12.4 | 0.015 | 0.007 | 0.001 | 0.001 | 0.002 | 0.000 | 0.061 | 0.001 | 0.000 | 0.000 | 70.8 | 4.5 |
| 12.6 | 0.013 | 0.007 | 0.001 | 0.000 | 0.002 | 0.000 | 0.055 | 0.001 | 0.000 | 0.000 | 85.6 | 5.48 |
| 12.8 | 0.014 | 0.008 | 0.001 | 0.001 | 0.002 | 0.000 | 0.062 | 0.001 | 0.000 | 0.000 | 109 | 7.06 |
| 13.0 | 0.026 | 0.017 | 0.001 | 0.001 | 0.003 | 0.000 | 0.123 | 0.002 | 0.000 | 0.000 | 143 | 9.34 |
| 13.2 | 0.025 | 0.017 | 0.002 | 0.001 | 0.002 | 0.000 | 0.126 | 0.001 | 0.001 | 0.000 | 165 | 10.8 |
| 13.4 | 0.023 | 0.018 | 0.002 | 0.001 | 0.002 | 0.000 | 0.126 | 0.001 | 0.001 | 0.000 | 172 | 11.4 |
| 13.6 | 0.024 | 0.021 | 0.002 | 0.001 | 0.002 | 0.000 | 0.146 | 0.002 | 0.001 | 0.000 | 170 | 11.4 |
| 13.8 | 0.019 | 0.018 | 0.002 | 0.001 | 0.002 | 0.000 | 0.123 | 0.001 | 0.000 | 0.000 | 152 | 10.3 |
| 14.0 | 0.012 | 0.013 | 0.001 | 0.000 | 0.001 | 0.000 | 0.091 | 0.001 | 0.000 | 0.000 | 125 | 8.6 |
| 14.2 | 0.010 | 0.013 | 0.001 | 0.000 | 0.001 | 0.000 | 0.088 | 0.001 | 0.000 | 0.000 | 103 | 7.13 |
| 14.4 | 0.007 | 0.011 | 0.000 | 0.000 | 0.001 | 0.000 | 0.073 | 0.000 | 0.000 | 0.000 | 77.2 | 5.42 |
| 14.6 | 0.003 | 0.005 | 0.000 | 0.000 | 0.001 | 0.000 | 0.033 | 0.000 | 0.000 | 0.000 | 45.2 | 3.19 |
| 14.8 | 0.001 | 0.001 | 0.000 | 0.000 | 0.000 | 0.000 | 0.007 | 0.000 | 0.000 | 0.000 | 18.5 | 1.31 |
| 15.0 | 0.000 | 0.000 | 0.000 | 0.000 | 0.000 | 0.000 | 0.001 | 0.000 | 0.000 | 0.000 | 5.04 | 0.358 |
| 18.8 | 0.005 | 0.000 | 0.000 | 0.000 | 0.000 | 0.000 | 0.000 | 0.000 | 0.000 | 0.000 | 35 | 0.836 |
| 19.0 | 0.046 | 0.000 | 0.000 | 0.001 | 0.000 | 0.000 | 0.000 | 0.000 | 0.002 | 0.000 | 125 | 2.99 |
| 19.2 | 0.185 | 0.000 | 0.001 | 0.003 | 0.002 | 0.001 | 0.001 | 0.002 | 0.005 | 0.001 | 314 | 7.53 |
| 19.4 | 0.469 | 0.001 | 0.001 | 0.009 | 0.009 | 0.004 | 0.004 | 0.006 | 0.011 | 0.002 | 571 | 13.7 |
| 19.6 | 0.672 | 0.002 | 0.002 | 0.013 | 0.016 | 0.005 | 0.007 | 0.011 | 0.013 | 0.003 | 770 | 18.5 |
| 19.8 | 0.695 | 0.002 | 0.005 | 0.010 | 0.024 | 0.004 | 0.007 | 0.015 | 0.011 | 0.003 | 802 | 19.4 |
| 20.0 | 0.564 | 0.002 | 0.006 | 0.006 | 0.022 | 0.002 | 0.006 | 0.015 | 0.007 | 0.003 | 641 | 15.5 |
| 20.2 | 0.215 | 0.001 | 0.003 | 0.002 | 0.007 | 0.001 | 0.003 | 0.007 | 0.002 | 0.001 | 387 | 9.51 |
| 20.4 | 0.076 | 0.001 | 0.001 | 0.001 | 0.002 | 0.000 | 0.005 | 0.002 | 0.001 | 0.000 | 228 | 5.9 |
| 20.6 | 0.152 | 0.002 | 0.002 | 0.003 | 0.004 | 0.001 | 0.016 | 0.003 | 0.001 | 0.000 | 228 | 6.3 |
| 20.8 | 0.243 | 0.003 | 0.005 | 0.005 | 0.006 | 0.001 | 0.029 | 0.005 | 0.001 | 0.000 | 288 | 8.19 |
| 21.0 | 0.246 | 0.003 | 0.006 | 0.004 | 0.006 | 0.001 | 0.033 | 0.005 | 0.001 | 0.000 | 312 | 9 |
| 21.2 | 0.213 | 0.002 | 0.006 | 0.003 | 0.005 | 0.001 | 0.033 | 0.004 | 0.001 | 0.000 | 282 | 8.28 |
| 21.4 | 0.166 | 0.001 | 0.005 | 0.002 | 0.003 | 0.000 | 0.028 | 0.003 | 0.000 | 0.000 | 219 | 6.51 |
| 21.6 | 0.095 | 0.001 | 0.004 | 0.001 | 0.002 | 0.000 | 0.017 | 0.002 | 0.000 | 0.000 | 140 | 4.22 |
| 21.8 | 0.036 | 0.000 | 0.002 | 0.000 | 0.001 | 0.000 | 0.007 | 0.001 | 0.000 | 0.000 | 69.5 | 2.11 |
| 22.0 | 0.006 | 0.000 | 0.000 | 0.000 | 0.000 | 0.000 | 0.001 | 0.000 | 0.000 | 0.000 | 24.8 | 0.758 |
| 30.6 | 0.000 | 0.000 | 0.000 | 0.000 | 0.000 | 0.000 | 0.000 | 0.000 | 0.018 | 0.000 | 1900 | 79.2 |
| 30.8 | 0.001 | 0.000 | 0.000 | 0.000 | 0.000 | 0.000 | 0.000 | 0.000 | 0.610 | 0.000 | 6700 | 279 |
| 31.0 | 0.006 | 0.002 | 0.000 | 0.000 | 0.000 | 0.000 | 0.000 | 0.000 | 3.765 | 0.000 | 12900 | 538 |
| 31.2 | 0.010 | 0.003 | 0.000 | 0.000 | 0.000 | 0.000 | 0.000 | 0.000 | 4.359 | 0.000 | 13700 | 569 |
| 31.4 | 0.003 | 0.001 | 0.000 | 0.000 | 0.000 | 0.000 | 0.000 | 0.000 | 0.993 | 0.000 | 7950 | 331 |
| 31.6 | 0.000 | 0.000 | 0.000 | 0.000 | 0.000 | 0.000 | 0.000 | 0.000 | 0.046 | 0.000 | 2540 | 106 |

The peaks at 1.5 keV are below. A peak's place in LAK is the energy that has the same share of the electrons above it.

| Phase | Binding energy (eV) | In LAK (eV) | Height (b/eV per atom) | Made of |
| --- | --- | --- | --- | --- |
| S1 | 0.8 ± <0.1 | 0.8 | 1510 | Pt d 95% |
| S1 | 4.0 ± <0.1 | 4.0 | 530 | Pt d 75% |
| S1 | 13.5 ± <0.1 | 13.5 | 173 | Po s 77%, O s 15% |
| S1 | 19.7 ± 0.5 | 20.2 | 811 | O s 84% |
| S1 | 21.0 ± 0.4 | 21.4 | 312 | O s 80% |
| S1 | 31.1 ± 0.4 | 31.5 | 14300 | Po d 100% |

## PoO2, a competing phase

In r²SCAN, on a 5×5×3 mesh, the highest filled level is at 3.3616 eV. The settings and the last cycles are below, and then, as a sample of VASP's projections, those of the highest filled band at the first k-point. The atoms are 16 O, 8 Po, in that order.

```
ENCUT = 500
ISMEAR = 0
SIGMA = 0.03
METAGGA = R2SCAN
LORBIT = 1
RWIGS = 0.85 1.4

       N       E                     dE             d eps       ncg     rms          rms(c)
DAV:   5    -0.596924687686E+03   -0.69090E-04   -0.73437E-04  8144   0.352E-01    0.438E-02
DAV:   6    -0.596924689504E+03   -0.18179E-05   -0.56341E-05  4072   0.817E-02
   1 F= -.59692469E+03 E0= -.59692469E+03  d E =-.922685E-14

band   120 # energy    3.29731654 # occ.  2.00000000
ion      s     py     pz     px    dxy    dyz    dz2    dxz  x2-y2  fy3x2   fxyz   fyz2    fz3   fxz2   fzx2    fx3    tot
    1  0.000  0.026  0.002  0.000  0.000  0.000  0.000  0.000  0.000  0.000  0.000  0.000  0.000  0.000  0.000  0.000  0.028
    2  0.000  0.026  0.002  0.000  0.000  0.000  0.000  0.000  0.000  0.000  0.000  0.000  0.000  0.000  0.000  0.000  0.028
    3  0.000  0.027  0.001  0.000  0.000  0.000  0.000  0.000  0.000  0.000  0.000  0.000  0.000  0.000  0.000  0.000  0.029
    4  0.000  0.027  0.001  0.000  0.000  0.000  0.000  0.000  0.000  0.000  0.000  0.000  0.000  0.000  0.000  0.000  0.029
    5  0.000  0.027  0.001  0.000  0.000  0.000  0.000  0.000  0.000  0.000  0.000  0.000  0.000  0.000  0.000  0.000  0.029
    6  0.000  0.027  0.001  0.000  0.000  0.000  0.000  0.000  0.000  0.000  0.000  0.000  0.000  0.000  0.000  0.000  0.029
    7  0.000  0.026  0.002  0.000  0.000  0.000  0.000  0.000  0.000  0.000  0.000  0.000  0.000  0.000  0.000  0.000  0.028
    8  0.000  0.026  0.002  0.000  0.000  0.000  0.000  0.000  0.000  0.000  0.000  0.000  0.000  0.000  0.000  0.000  0.028
    9  0.001  0.016  0.020  0.007  0.000  0.000  0.000  0.000  0.000  0.000  0.000  0.000  0.000  0.000  0.000  0.000  0.044
   10  0.001  0.016  0.020  0.007  0.000  0.000  0.000  0.000  0.000  0.000  0.000  0.000  0.000  0.000  0.000  0.000  0.044
   11  0.001  0.016  0.021  0.007  0.000  0.000  0.000  0.000  0.000  0.000  0.000  0.000  0.000  0.000  0.000  0.000  0.044
   12  0.001  0.016  0.021  0.007  0.000  0.000  0.000  0.000  0.000  0.000  0.000  0.000  0.000  0.000  0.000  0.000  0.044
   13  0.001  0.016  0.021  0.007  0.000  0.000  0.000  0.000  0.000  0.000  0.000  0.000  0.000  0.000  0.000  0.000  0.044
   14  0.001  0.016  0.021  0.007  0.000  0.000  0.000  0.000  0.000  0.000  0.000  0.000  0.000  0.000  0.000  0.000  0.044
   15  0.001  0.016  0.020  0.007  0.000  0.000  0.000  0.000  0.000  0.000  0.000  0.000  0.000  0.000  0.000  0.000  0.044
   16  0.001  0.016  0.020  0.007  0.000  0.000  0.000  0.000  0.000  0.000  0.000  0.000  0.000  0.000  0.000  0.000  0.044
   17  0.013  0.009  0.000  0.000  0.000  0.000  0.000  0.000  0.000  0.000  0.000  0.000  0.000  0.000  0.000  0.000  0.024
   18  0.013  0.009  0.000  0.000  0.000  0.000  0.000  0.000  0.000  0.000  0.000  0.000  0.000  0.000  0.000  0.000  0.024
   19  0.013  0.009  0.000  0.000  0.000  0.000  0.000  0.000  0.000  0.000  0.000  0.000  0.000  0.000  0.000  0.000  0.024
   20  0.013  0.009  0.000  0.000  0.000  0.000  0.000  0.000  0.000  0.000  0.000  0.000  0.000  0.000  0.000  0.000  0.024
   21  0.013  0.009  0.000  0.000  0.000  0.000  0.000  0.000  0.000  0.000  0.000  0.000  0.000  0.000  0.000  0.000  0.024
   22  0.013  0.009  0.000  0.000  0.000  0.000  0.000  0.000  0.000  0.000  0.000  0.000  0.000  0.000  0.000  0.000  0.024
   23  0.013  0.009  0.000  0.000  0.000  0.000  0.000  0.000  0.000  0.000  0.000  0.000  0.000  0.000  0.000  0.000  0.024
   24  0.013  0.009  0.000  0.000  0.000  0.000  0.000  0.000  0.000  0.000  0.000  0.000  0.000  0.000  0.000  0.000  0.024
tot    0.116  0.411  0.178  0.056  0.001  0.000  0.003  0.002  0.000  0.001  0.000  0.001  0.000  0.000  0.000  0.004  0.774
```

In LAK, on a 5×5×3 mesh, the highest filled level is at 3.5958 eV. The settings and the last cycles are below, and then, as a sample of VASP's projections, those of the highest filled band at the first k-point. The atoms are 16 O, 8 Po, in that order.

```
ENCUT = 500
ISMEAR = 0
SIGMA = 0.03
METAGGA = LAK
LORBIT = 1
RWIGS = 0.85 1.4

       N       E                     dE             d eps       ncg     rms          rms(c)
DAV:   7     0.333570719858E+03   -0.10616E-03   -0.10357E-04  4960   0.881E-02    0.113E-02
DAV:   8     0.333570707736E+03   -0.12122E-04   -0.26113E-05  3744   0.652E-02
   1 F= 0.33357071E+03 E0= 0.33357071E+03  d E =-.369177E-59

band   120 # energy    3.52653373 # occ.  2.00000000
ion      s     py     pz     px    dxy    dyz    dz2    dxz  x2-y2  fy3x2   fxyz   fyz2    fz3   fxz2   fzx2    fx3    tot
    1  0.000  0.027  0.002  0.000  0.000  0.000  0.000  0.000  0.000  0.000  0.000  0.000  0.000  0.000  0.000  0.000  0.029
    2  0.000  0.027  0.002  0.000  0.000  0.000  0.000  0.000  0.000  0.000  0.000  0.000  0.000  0.000  0.000  0.000  0.029
    3  0.000  0.027  0.002  0.000  0.000  0.000  0.000  0.000  0.000  0.000  0.000  0.000  0.000  0.000  0.000  0.000  0.029
    4  0.000  0.027  0.002  0.000  0.000  0.000  0.000  0.000  0.000  0.000  0.000  0.000  0.000  0.000  0.000  0.000  0.029
    5  0.000  0.027  0.002  0.000  0.000  0.000  0.000  0.000  0.000  0.000  0.000  0.000  0.000  0.000  0.000  0.000  0.029
    6  0.000  0.027  0.002  0.000  0.000  0.000  0.000  0.000  0.000  0.000  0.000  0.000  0.000  0.000  0.000  0.000  0.029
    7  0.000  0.027  0.002  0.000  0.000  0.000  0.000  0.000  0.000  0.000  0.000  0.000  0.000  0.000  0.000  0.000  0.029
    8  0.000  0.027  0.002  0.000  0.000  0.000  0.000  0.000  0.000  0.000  0.000  0.000  0.000  0.000  0.000  0.000  0.029
    9  0.001  0.016  0.020  0.007  0.000  0.000  0.000  0.000  0.000  0.000  0.000  0.000  0.000  0.000  0.000  0.000  0.044
   10  0.001  0.016  0.020  0.007  0.000  0.000  0.000  0.000  0.000  0.000  0.000  0.000  0.000  0.000  0.000  0.000  0.044
   11  0.001  0.015  0.020  0.007  0.000  0.000  0.000  0.000  0.000  0.000  0.000  0.000  0.000  0.000  0.000  0.000  0.043
   12  0.001  0.015  0.020  0.007  0.000  0.000  0.000  0.000  0.000  0.000  0.000  0.000  0.000  0.000  0.000  0.000  0.043
   13  0.001  0.015  0.020  0.007  0.000  0.000  0.000  0.000  0.000  0.000  0.000  0.000  0.000  0.000  0.000  0.000  0.043
   14  0.001  0.015  0.020  0.007  0.000  0.000  0.000  0.000  0.000  0.000  0.000  0.000  0.000  0.000  0.000  0.000  0.043
   15  0.001  0.016  0.020  0.007  0.000  0.000  0.000  0.000  0.000  0.000  0.000  0.000  0.000  0.000  0.000  0.000  0.044
   16  0.001  0.016  0.020  0.007  0.000  0.000  0.000  0.000  0.000  0.000  0.000  0.000  0.000  0.000  0.000  0.000  0.044
   17  0.014  0.009  0.000  0.000  0.000  0.000  0.000  0.000  0.000  0.000  0.000  0.000  0.000  0.000  0.000  0.000  0.024
   18  0.014  0.009  0.000  0.000  0.000  0.000  0.000  0.000  0.000  0.000  0.000  0.000  0.000  0.000  0.000  0.000  0.024
   19  0.014  0.009  0.000  0.000  0.000  0.000  0.000  0.000  0.000  0.000  0.000  0.000  0.000  0.000  0.000  0.000  0.024
   20  0.014  0.009  0.000  0.000  0.000  0.000  0.000  0.000  0.000  0.000  0.000  0.000  0.000  0.000  0.000  0.000  0.024
   21  0.014  0.009  0.000  0.000  0.000  0.000  0.000  0.000  0.000  0.000  0.000  0.000  0.000  0.000  0.000  0.000  0.024
   22  0.014  0.009  0.000  0.000  0.000  0.000  0.000  0.000  0.000  0.000  0.000  0.000  0.000  0.000  0.000  0.000  0.024
   23  0.014  0.009  0.000  0.000  0.000  0.000  0.000  0.000  0.000  0.000  0.000  0.000  0.000  0.000  0.000  0.000  0.024
   24  0.014  0.009  0.000  0.000  0.000  0.000  0.000  0.000  0.000  0.000  0.000  0.000  0.000  0.000  0.000  0.000  0.024
tot    0.116  0.410  0.177  0.057  0.001  0.000  0.002  0.002  0.000  0.001  0.000  0.001  0.000  0.000  0.000  0.004  0.773
```
